# A shear to the peak of the stress for F1-1: NaCuAgAuO2

Its self-consistent runs, the preliminary ones and those for corrections included. Energies and band edges depend on the cutoff and k-points, and different programs and functionals share no zero
| Program | Functional | Cutoff (eV) | Cell | Å³/atom | k-points | Energy (eV) | Pressure (GPa) | Largest force (eV/Å) |
| --- | --- | --- | --- | --- | --- | --- | --- | --- |
| Our DFT code | r2scan+rvv10 (spin) | 500 | Na4Ag4Cu4Au4O8 | 13.178 | 12 | −120067.71213 | −0.014 | 0.1457 |
| Our DFT code | r2scan+rvv10 (spin) | 500 | Na4Ag4Cu4Au4O8 | 13.211 | 40 | −120067.70002 | 0.010 | 0.0071 |
| Our DFT code | r2scan+rvv10 (spin) | 500 | Na4Ag4Cu4Au4O8 | 13.211 | 83 | −120067.70832 | 0.021 | 0.0141 |
| Our DFT code | r2scan+rvv10 (spin) | 500 | Na4Ag4Cu4Au4O8 | 13.211 | 68 | −120067.69047 | −0.036 | 0.0007 |
| Our DFT code | r2scan+rvv10 (spin) | 500 | Na4Ag4Cu4Au4O8 | 13.344 | 68 | −120067.67252 | −0.925 | 0.0011 |
| Our DFT code | r2scan+rvv10 (spin) | 500 | Na4Ag4Cu4Au4O8 | 13.344 | 68 | −120067.66593 | −1.236 | 0.0009 |
| Our DFT code | r2scan+rvv10 (spin) | 500 | Na4Ag4Cu4Au4O8 | 13.344 | 68 | −120067.68511 | −0.539 | 0.0006 |
| Our DFT code | r2scan+rvv10 (spin) | 500 | Na4Ag4Cu4Au4O8 | 13.214 | 68 | −120067.69065 | 0.009 | 0.0007 |
| Our DFT code | r2scan+rvv10 (spin) | 500 | Na4Ag4Cu4Au4O8 | 13.213 | 68 | −120067.69065 | 0.005 | 0.0020 |
| Our DFT code | r2scan+rvv10 (spin) | 500 | Na4Ag4Cu4Au4O8 | 13.215 | 68 | −120067.69066 | −0.007 | 0.0013 |
| Our DFT code | r2scan+rvv10 (spin) | 500 | Na4Ag4Cu4Au4O8 | 13.214 | 68 | −120067.69066 | 0.000 | 0.0011 |
| Our DFT code | r2scan+rvv10 (spin) | 500 | Na4Ag4Cu4Au4O8 | 13.221 | 68 | −120067.62866 | 0.000 | 0.0020 |
| Our DFT code | r2scan+rvv10 (spin) | 500 | Na4Ag4Cu4Au4O8 | 13.221 | 68 | −120067.62959 | −0.037 | 0.0020 |
| Our DFT code | r2scan+rvv10 (spin) | 500 | Na4Ag4Cu4Au4O8 | 13.214 | 68 | −120067.62968 | −0.023 | 0.0015 |
| Our DFT code | r2scan+rvv10 (spin) | 500 | Na4Ag4Cu4Au4O8 | 13.204 | 68 | −120067.62971 | 0.005 | 0.0003 |
| Our DFT code | r2scan+rvv10 (spin) | 500 | Na4Ag4Cu4Au4O8 | 13.191 | 68 | −120067.44277 | 0.039 | 0.0013 |
| Our DFT code | r2scan+rvv10 (spin) | 500 | Na4Ag4Cu4Au4O8 | 13.251 | 68 | −120067.44482 | 0.030 | 0.0011 |
| Our DFT code | r2scan+rvv10 (spin) | 500 | Na4Ag4Cu4Au4O8 | 13.261 | 68 | −120067.44486 | 0.002 | 0.0009 |
| Our DFT code | r2scan+rvv10 (spin) | 500 | Na4Ag4Cu4Au4O8 | 13.315 | 68 | −120067.20137 | −0.440 | 0.0004 |
| Our DFT code | r2scan+rvv10 (spin) | 500 | Na4Ag4Cu4Au4O8 | 13.390 | 68 | −120067.21596 | −0.384 | 0.0009 |
| Our DFT code | r2scan+rvv10 (spin) | 500 | Na4Ag4Cu4Au4O8 | 13.339 | 68 | −120067.21649 | 0.082 | 0.0013 |
| Our DFT code | r2scan+rvv10 (spin) | 500 | Na4Ag4Cu4Au4O8 | 13.352 | 68 | −120067.21663 | −0.009 | 0.0021 |
| Our DFT code | r2scan+rvv10 (spin) | 500 | Na4Ag4Cu4Au4O8 | 13.350 | 68 | −120067.21673 | −0.004 | 0.0016 |
| Our DFT code | r2scan+rvv10 (spin) | 500 | Na4Ag4Cu4Au4O8 | 13.233 | 68 | −120067.55020 | −0.000 | 0.0016 |
| Our DFT code | r2scan+rvv10 (spin) | 500 | Na4Ag4Cu4Au4O8 | 13.224 | 68 | −120067.55049 | −0.006 | 0.0004 |
| Our DFT code | r2scan+rvv10 (spin) | 500 | Na4Ag4Cu4Au4O8 | 13.288 | 68 | −120067.32112 | −0.035 | 0.0010 |
| Our DFT code | r2scan+rvv10 (spin) | 500 | Na4Ag4Cu4Au4O8 | 13.318 | 68 | −120067.32061 | 0.027 | 0.0005 |
| Our DFT code | r2scan+rvv10 (spin) | 500 | Na4Ag4Cu4Au4O8 | 13.326 | 68 | −120067.32054 | 0.010 | 0.0002 |
| Our DFT code | r2scan+rvv10 (spin) | 500 | Na4Ag4Cu4Au4O8 | 13.294 | 68 | −120067.38432 | 0.009 | 0.0007 |
| Our DFT code | r2scan+rvv10 (spin) | 500 | Na4Ag4Cu4Au4O8 | 13.359 | 68 | −120067.25482 | −0.012 | 0.0015 |
| Our DFT code | r2scan+rvv10 (spin) | 500 | Na4Ag4Cu4Au4O8 | 13.365 | 68 | −120067.25452 | 0.022 | 0.0001 |
| Our DFT code | r2scan+rvv10 (spin) | 500 | Na4Ag4Cu4Au4O8 | 13.398 | 68 | −120067.25411 | 0.149 | 0.0011 |
| Our DFT code | r2scan+rvv10 (spin) | 500 | Na4Ag4Cu4Au4O8 | 13.637 | 68 | −120067.26636 | 0.019 | 0.0004 |
| Our DFT code | r2scan+rvv10 (spin) | 500 | Na4Ag4Cu4Au4O8 | 13.865 | 68 | −120067.24180 | −0.475 | 0.0006 |
| Our DFT code | r2scan+rvv10 (spin) | 500 | Na4Ag4Cu4Au4O8 | 13.667 | 68 | −120067.26693 | −0.002 | 0.0010 |
| Our DFT code | r2scan+rvv10 (spin) | 500 | Na4Ag4Cu4Au4O8 | 13.671 | 68 | −120067.26670 | 0.002 | 0.0013 |
